# Phonons of Lu in DFT: Lu6GeAu

Calculated with VASP (r²SCAN+rVV10) and phonopy.

## The displacements

| Run | Atom | Displacement (Å) | Energy above the undisplaced cell (meV) | Restoring force over displacement (eV/Å²) | Electronic steps |
| --- | --- | --- | --- | --- | --- |
| 1 | Lu 1 | −0.0130 −0.0113 −0.0101 | 1.06 | 4.600 | 21 |
| 2 | Lu 1 | 0.0130 0.0113 0.0101 | 0.94 | 4.962 | 37 |

## The run that the report quotes

```
DAV:  31    -0.119357570102E+04   -0.78072E-05   -0.69268E-05 15672   0.261E-02    0.701E-02
DAV:  32    -0.119357569845E+04    0.25693E-05   -0.29742E-07  8712   0.110E-02    0.699E-02
DAV:  33    -0.119357569603E+04    0.24206E-05   -0.12688E-07  8664   0.110E-02    0.692E-02
DAV:  34    -0.119357562205E+04    0.73983E-04   -0.19577E-05 16016   0.181E-01    0.563E-02
DAV:  35    -0.119357560312E+04    0.18932E-04   -0.21876E-05 22424   0.663E-02    0.495E-02
DAV:  36    -0.119357560530E+04   -0.21850E-05   -0.23365E-05 13816   0.165E-02    0.507E-02
DAV:  37    -0.119357560612E+04   -0.82399E-06   -0.15807E-06  8664   0.550E-03
   1 F= -.11935756E+04 E0= -.11934482E+04  d E =-.254722E+00
```

```
  FREE ENERGIE OF THE ION-ELECTRON SYSTEM (eV)
  ---------------------------------------------------
  free  energy   TOTEN  =     -1193.57560612 eV

  energy  without entropy=    -1193.32088392  energy(sigma->0) =    -1193.44824502
 POSITION                                       TOTAL-FORCE (eV/Angst)
 -----------------------------------------------------------------------------------
     -6.97505     -4.02328     -1.34637        -0.068970     -0.046633     -0.046803
     -3.49404     -4.03457     -1.35650         0.008382      0.005411     -0.000885
     -6.98809      2.01729      4.06949        -0.006789      0.009589      0.004260
     -3.49404      2.01729      4.06949         0.004159      0.009090     -0.000765
     -1.74702     -7.06051      4.06949        -0.005748      0.008960      0.001091
      1.74702     -7.06051      4.06949         0.003512      0.022880      0.000978
      5.24107     -7.06051      4.06949        -0.004832      0.009365      0.002484
     -5.24107     -7.06051      4.06949        -0.003136      0.007860      0.002156
     -3.49404     -4.03457      4.06949        -0.004932      0.005529      0.003370
     -0.00000     -4.03457      4.06949        -0.006611      0.010456      0.004607
      3.49404     -4.03457      4.06949        -0.003934      0.005916      0.003532
     -6.98809     -4.03457      4.06949        -0.007314      0.006706     -0.007250
     -5.24107     -1.00864      4.06949        -0.001830      0.009347      0.003068
     -1.74702     -1.00864      4.06949         0.001827      0.018172      0.001342
     -5.24107     -7.06051     -1.35650        -0.004364      0.013692      0.001468
     -1.74702     -7.06051     -1.35650        -0.006698      0.007471      0.002783
     -5.24107     -5.04322     -4.06949         0.007282     -0.003859      0.005854
     -8.73511      1.00864      1.35650         0.002576     -0.006957     -0.002155
     -5.24107      1.00864      1.35650         0.010049     -0.006143      0.000850
     -1.74702      1.00864      1.35650         0.014843      0.000111      0.016500
     -0.00000     -8.06915      1.35650         0.006046     -0.008931      0.000133
     -3.49404     -2.01729      6.78248         0.004472     -0.007666     -0.001605
     -0.00000     -2.01729      6.78248         0.004638     -0.009879     -0.003367
     -3.49404     -8.06915      1.35650         0.003502     -0.007249     -0.002696
     -1.74702     -5.04322      1.35650         0.004586     -0.008377     -0.001160
      1.74702     -5.04322      1.35650         0.007645     -0.007822     -0.004082
     -1.74702      1.00864      6.78248         0.007413     -0.005444      0.001233
     -5.24107     -5.04322      1.35650         0.015578     -0.010187      0.012717
     -3.49404     -2.01729      1.35650         0.003045     -0.006662     -0.002397
      0.00000     -2.01729      1.35650         0.004535     -0.010916     -0.006743
    -10.48213     -2.01729      1.35650         0.005127     -0.006313     -0.001387
     -6.98809     -2.01729      1.35650         0.005941      0.002482      0.012874
 -----------------------------------------------------------------------------------
    total drift:                               -0.001694     -0.001331     -0.002183
```

## Frequencies at the wave vectors that the supercell holds, in THz

(0.250, 0.375, 0.500): 1.45 1.45 2.93 2.93 3.17 3.17

(0.250, −0.125, 0.500): 1.68 1.68 2.12 2.12 2.72 2.72

(−0.250, −0.125, 0.000): 1.76 1.78 2.48 2.93 3.14 3.68

(0.000, 0.500, 0.000): 1.82 2.22 3.20 3.23 3.43 3.57

(0.500, 0.000, 0.500): 1.85 1.85 2.45 2.45 3.20 3.20

(0.000, −0.250, 0.500): 1.98 1.98 2.05 2.05 2.92 2.92

(0.500, 0.250, 0.000): 2.31 2.32 2.57 3.22 3.23 3.43

Further known sources of error: the electrons' incomplete convergence; the form of the fit or interpolation.
